# Phonons of SiS2 in DFT: Mn2Si3S9O

Calculated with VASP (r²SCAN+rVV10) and phonopy.

## The displacements

| Run | Atom | Displacement (Å) | Energy above the undisplaced cell (meV) | Restoring force over displacement (eV/Å²) | Electronic steps |
| --- | --- | --- | --- | --- | --- |
| 1 | Si 1 | −0.0088 −0.0145 −0.0105 | 3.45 | 19.143 | 9 |
| 2 | Si 1 | −0.0088 0.0145 −0.0105 | 4.62 | 23.221 | 9 |
| 3 | Si 1 | 0.0048 0.0000 −0.0194 | 3.15 | 17.561 | 9 |
| 4 | S 17 | −0.0088 −0.0145 −0.0105 | 2.18 | 13.144 | 9 |
| 5 | S 17 | −0.0088 0.0145 −0.0105 | 2.10 | 12.284 | 9 |
| 6 | S 17 | 0.0048 0.0000 −0.0194 | 0.99 | 4.512 | 9 |
| 7 | S 33 | −0.0088 −0.0145 −0.0105 | 2.53 | 10.158 | 9 |
| 8 | S 33 | −0.0088 0.0145 −0.0105 | 1.84 | 14.249 | 9 |
| 9 | S 33 | 0.0048 0.0000 −0.0194 | 3.28 | 15.699 | 9 |
| 10 | Si 1 | 0.0088 0.0145 0.0105 | 4.24 | 19.297 | 9 |
| 11 | Si 1 | 0.0088 −0.0145 0.0105 | 4.63 | 23.023 | 9 |
| 12 | Si 1 | −0.0048 0.0000 0.0194 | 4.07 | 18.532 | 9 |
| 13 | S 17 | 0.0088 0.0145 0.0105 | 3.00 | 12.797 | 9 |
| 14 | S 17 | 0.0088 −0.0145 0.0105 | 2.80 | 12.196 | 9 |
| 15 | S 17 | −0.0048 0.0000 0.0194 | 0.80 | 4.460 | 9 |
| 16 | S 33 | 0.0088 0.0145 0.0105 | 1.53 | 10.137 | 9 |
| 17 | S 33 | 0.0088 −0.0145 0.0105 | 3.80 | 13.954 | 9 |
| 18 | S 33 | −0.0048 0.0000 0.0194 | 2.82 | 14.790 | 9 |

## The run that the report quotes

```
DAV:   3    -0.425418183840E+03    0.55438E-02   -0.18188E-01   384   0.798E-01    0.118E+00
DAV:   4    -0.425412537206E+03    0.56466E-02   -0.33429E-02   376   0.391E-01    0.274E-01
DAV:   5    -0.425412665722E+03   -0.12852E-03   -0.33755E-03   448   0.109E-01    0.170E-01
DAV:   6    -0.425412654927E+03    0.10795E-04   -0.36408E-04   408   0.402E-02    0.814E-02
DAV:   7    -0.425412655908E+03   -0.98054E-06   -0.56344E-05   416   0.217E-02    0.237E-02
DAV:   8    -0.425412653938E+03    0.19694E-05   -0.59547E-06   368   0.547E-03    0.104E-02
DAV:   9    -0.425412652912E+03    0.10260E-05   -0.14407E-06   248   0.284E-03
   1 F= -.42541265E+03 E0= -.42541265E+03  d E =-.171859E-16
```

```
  FREE ENERGIE OF THE ION-ELECTRON SYSTEM (eV)
  ---------------------------------------------------
  free  energy   TOTEN  =      -425.41265291 eV

  energy  without entropy=     -425.41265291  energy(sigma->0) =     -425.41265291
 POSITION                                       TOTAL-FORCE (eV/Angst)
 -----------------------------------------------------------------------------------
     -6.55962      2.85918     -7.84665         0.044453     -0.002572     -0.391124
     -5.14259      2.85918    -13.52725        -0.001841     -0.007416     -0.006650
     -0.38061      2.85918     -7.83850         0.000623     -0.011773     -0.022466
     -1.79281      2.85918     -2.17730         0.004683     -0.014090     -0.020006
     -0.85088     -1.05924    -12.00324         0.000925     -0.009461      0.014035
     -2.26307     -1.05924     -6.34205        -0.003964     -0.016436      0.019614
     -7.02504     -1.05924    -12.03080        -0.001724     -0.006279      0.020159
     -5.61285     -1.05924    -17.69200        -0.002842     -0.020966      0.013096
     -0.14478     -2.85918    -14.83384         0.024285     -0.006394      0.032366
     -1.55697     -2.85918     -9.17265        -0.004535      0.016088      0.021102
     -6.31894     -2.85918    -14.86140        -0.001475      0.010807      0.025020
     -4.90675     -2.85918    -20.52260         0.001115      0.014492      0.019473
     -5.84868      1.05924    -10.69666        -0.005720      0.026629      0.011821
     -4.43649      1.05924    -16.35785        -0.024355     -0.038475      0.007482
      0.32548      1.05924    -10.66910         0.000669      0.010823     -0.018271
     -1.08671      1.05924     -5.00790         0.001522      0.013517     -0.018052
     -5.74490      4.74721     -8.45534        -0.076862     -0.061946      0.036693
     -4.33271      4.74721    -14.11654        -0.035745     -0.003917     -0.007686
     -4.33271     -3.08964    -14.11654        -0.038185     -0.001893     -0.005739
     -5.74490     -3.08964     -8.45534        -0.040124     -0.002488     -0.004470
     -6.42272      0.82879    -17.10271         0.044517      0.008543      0.006819
     -7.83492      0.82879    -11.44151         0.037020     -0.006211      0.000888
     -3.07295      0.82879     -5.75276         0.039454     -0.002047      0.004867
     -1.66075      0.82879    -11.41396         0.038211     -0.002647      0.005480
     -0.95466     -4.74721    -14.24456         0.042469     -0.001235      0.034218
     -2.36685     -4.74721     -8.58336         0.039434      0.001476      0.003794
     -2.36685      3.08964     -8.58336         0.038607      0.002593      0.004917
     -0.95466      3.08964    -14.24456         0.036434      0.002748      0.005289
     -0.27683     -0.82879     -5.59719        -0.039167      0.002944     -0.004415
      1.13536     -0.82879    -11.25839        -0.038554      0.003525     -0.005188
     -3.62661     -0.82879    -16.94714        -0.035276      0.013460     -0.002540
     -5.03880     -0.82879    -11.28594        -0.037326      0.002153     -0.006604
     -5.57792      1.10973     -8.57860        -0.069456      0.109891      0.044220
     -4.16573      1.10973    -14.23979        -0.025898      0.051052     -0.011851
      0.59624      1.10973     -8.55104        -0.030114      0.051329      0.001244
     -0.81595      1.10973     -2.88984        -0.030407      0.051763      0.001420
     -3.23992     -2.80870     -5.62951         0.028568      0.052777     -0.004057
     -1.82773     -2.80870    -11.29070         0.030062      0.048815      0.000217
     -1.82773      5.02816    -11.29070         0.031737      0.055340     -0.003850
     -3.23992      5.02816     -5.62951         0.028793      0.049183      0.000633
     -1.12163     -1.10973    -14.12130         0.024747     -0.046391      0.000686
     -2.53383     -1.10973     -8.46011         0.030623     -0.052685     -0.002181
     -7.29580     -1.10973    -14.14886         0.030215     -0.052246     -0.002529
     -5.88360     -1.10973    -19.81006         0.028842     -0.050599      0.000835
     -3.45964      2.80870    -17.07039         0.004732     -0.029024      0.205329
     -4.87183      2.80870    -11.40920        -0.029464     -0.050299     -0.006973
     -4.87183     -5.02816    -11.40920        -0.029681     -0.051749      0.002068
     -3.45964     -5.02816    -17.07039        -0.030022     -0.050713      0.000867
 -----------------------------------------------------------------------------------
    total drift:                                0.000018     -0.000017     -0.000003
```

## Frequencies at the wave vectors that the supercell holds, in THz

(0.000, 0.500, 0.500): 1.50 1.50 2.15 2.15 2.68 2.68 3.46 3.46 4.13 4.13 4.94 4.94 5.97 5.97 6.22 6.22 7.09 7.09 8.76 8.76 11.03 11.03 12.56 12.56 13.09 13.09 14.38 14.38 15.46 15.46 16.23 16.23 17.25 17.25 18.38 18.38

(0.500, 0.000, 0.500): 1.94 1.94 2.49 2.49 2.83 2.83 3.91 3.91 4.57 4.57 5.13 5.13 5.29 5.29 6.66 6.66 7.05 7.05 7.95 7.95 11.03 11.03 12.44 12.44 13.10 13.10 14.47 14.47 15.81 15.81 16.40 16.40 17.85 17.85 17.89 17.89

(0.500, 0.500, 0.000): 2.11 2.11 2.58 2.58 3.42 3.42 3.59 3.59 3.99 3.99 5.08 5.08 5.63 5.63 6.38 6.38 7.20 7.20 7.90 7.90 11.09 11.09 12.45 12.45 13.07 13.07 14.46 14.46 15.90 15.90 16.59 16.59 17.46 17.46 18.25 18.25

Further known sources of error: the form of the fit or interpolation; the mesh of k-points or wave vectors.
